# Phonons of NaBr in DFT: Na8Li7Ga7Cu8Br30

Calculated with VASP (r²SCAN+rVV10) and phonopy.

## The displacements

| Run | Atom | Displacement (Å) | Energy above the undisplaced cell (meV) | Restoring force over displacement (eV/Å²) | Electronic steps |
| --- | --- | --- | --- | --- | --- |
| 1 | Na 1 | 0.0115 0.0115 0.0115 | 0.49 | 1.994 | 9 |
| 2 | Br 17 | 0.0115 0.0115 0.0115 | 0.52 | 2.593 | 11 |
| 3 | Na 1 | −0.0115 −0.0115 −0.0115 | 0.49 | 1.994 | 9 |
| 4 | Br 17 | −0.0115 −0.0115 −0.0115 | 0.51 | 2.592 | 11 |

## The run that the report quotes

```
DAV:   5    -0.319368430566E+03    0.23141E-02   -0.78745E-04   312   0.108E-01    0.107E-02
DAV:   6    -0.319368415486E+03    0.15080E-04   -0.35800E-05   392   0.262E-02    0.488E-03
DAV:   7    -0.319368367951E+03    0.47535E-04   -0.38579E-06   280   0.887E-03    0.107E-03
DAV:   8    -0.319368356722E+03    0.11229E-04   -0.29448E-07   192   0.361E-03    0.612E-04
DAV:   9    -0.319368357841E+03   -0.11194E-05   -0.83517E-08   192   0.143E-03    0.389E-04
DAV:  10    -0.319368360489E+03   -0.26479E-05   -0.48439E-08   192   0.185E-03    0.771E-05
DAV:  11    -0.319368359887E+03    0.60201E-06   -0.19566E-08   192   0.782E-04
   1 F= -.31936836E+03 E0= -.31936836E+03  d E =-.352444E-25
```

```
  FREE ENERGIE OF THE ION-ELECTRON SYSTEM (eV)
  ---------------------------------------------------
  free  energy   TOTEN  =      -319.36835989 eV

  energy  without entropy=     -319.36835989  energy(sigma->0) =     -319.36835989
 POSITION                                       TOTAL-FORCE (eV/Angst)
 -----------------------------------------------------------------------------------
      2.94188      2.94188      2.94188        -0.001624     -0.001624     -0.001624
      2.94188      5.88377      5.88377         0.007255      0.001289      0.001289
     -2.94188      2.94188      2.94188         0.001459     -0.000082     -0.000082
     -2.94188      5.88377      5.88377         0.007776      0.001229      0.001229
      5.88377      2.94188      5.88377         0.001289      0.007255      0.001289
      0.00000      0.00000      2.94188         0.001229      0.001229      0.007776
      0.00000      2.94188      5.88377        -0.000732      0.000163     -0.000746
      0.00000      5.88377      8.82565        -0.000746     -0.000732      0.000163
      2.94188     -2.94188      2.94188        -0.000082      0.001459     -0.000082
      2.94188      0.00000      5.88377         0.000163     -0.000732     -0.000746
      2.94188      2.94188      8.82565        -0.000082     -0.000082      0.001459
      2.94188      5.88377     11.76754         0.000163     -0.000746     -0.000732
      5.88377     -2.94188      5.88377         0.001229      0.007776      0.001229
      5.88377      0.00000      8.82565        -0.000732     -0.000746      0.000163
      5.88377      2.94188     11.76754        -0.000746      0.000163     -0.000732
      0.00000      0.00000      8.82565         0.001289      0.001289      0.007255
      0.01155      0.01155      0.01155        -0.029942     -0.029942     -0.029942
      0.00000      2.94188      2.94188        -0.000155      0.003891      0.003891
      0.00000      5.88377      5.88377         0.000929      0.000268      0.000268
      0.00000      8.82565      8.82565        -0.000137      0.003801      0.003801
      2.94188      0.00000      2.94188         0.003891     -0.000155      0.003891
      2.94188      2.94188      5.88377         0.003801      0.003801     -0.000137
      2.94188      5.88377      8.82565        -0.000843     -0.000146     -0.000872
     -2.94188      2.94188      5.88377        -0.000872     -0.000843     -0.000146
      5.88377      0.00000      5.88377         0.000268      0.000929      0.000268
      5.88377      2.94188      8.82565        -0.000146     -0.000843     -0.000872
      0.00000      0.00000      5.88377         0.000268      0.000268      0.000929
      0.00000      2.94188      8.82565        -0.000146     -0.000872     -0.000843
      8.82565      0.00000      8.82565         0.003801     -0.000137      0.003801
      2.94188     -2.94188      5.88377        -0.000843     -0.000872     -0.000146
      2.94188      0.00000      8.82565        -0.000872     -0.000146     -0.000843
      2.94188      2.94188     11.76754         0.003891      0.003891     -0.000155
 -----------------------------------------------------------------------------------
    total drift:                               -0.000334     -0.000334     -0.000333
```

## Frequencies at the wave vectors that the supercell holds, in THz

(0.500, 0.000, 0.500): 1.77 1.77 2.78 4.71 4.71 4.98

(0.250, −0.500, 0.250): 2.01 2.36 3.16 4.13 4.75 5.57
